# Local structure and the atoms' vibrations: Sr2CdSi6Pb3O18, polymorph S37

The nominal charges in Sr2CdSi6Pb3O18 are Sr +2, Cd +2, Si +4, Pb +2 and O -2.

Local structure and the atoms' vibrations of polymorph S37: near contacts, from the learned potential's harmonic phonons
| Pair | Contacts in the primitive cell | Mean length (Å) | Static variance (Å²) | Thermal σ² at 20 K (Å²) | At 300 K | Range of lengths (Å) | Range of σ² at 300 K |
| --- | --- | --- | --- | --- | --- | --- | --- |
| Si–O | 48 | 1.633 | 0.0008 | 0.0019 | 0.0020 | 1.592 to 1.669 | 0.0017 to 0.0022 |
| Sr–O from 2.48 Å | 32 | 2.624 | 0.0145 | 0.0045 | 0.0109 | 2.477 to 2.883 | 0.0068 to 0.0205 |
| Sr–O from 3.12 Å | 4 | 3.132 | 0.0001 | 0.0073 | 0.0262 | 3.122 to 3.143 | 0.0260 to 0.0264 |
| Cd–O | 10 | 2.238 | 0.0015 | 0.0032 | 0.0058 | 2.196 to 2.286 | 0.0048 to 0.0071 |
| Pb–O | 34 | 2.522 | 0.0270 | 0.0043 | 0.0120 | 2.344 to 2.852 | 0.0070 to 0.0186 |

The atoms' vibrations in S37, where β is the reduced partition function ratio for a nominal isotope one unit heavier than the element's mean mass
| Element | Kinetic energy at 300 K (meV) | Mean force constant (N/m) | 1000 ln β per mass unit at 300 K | At 600 K |
| --- | --- | --- | --- | --- |
| O | 58.54 | 306 | 44.96 | 12.91 |
| Si | 65.30 | 740 | 35.27 | 10.32 |
| Sr | 40.55 | 126 | 0.77 | 0.20 |
| Cd | 40.53 | 161 | 0.60 | 0.15 |
| Pb | 39.47 | 117 | 0.13 | 0.03 |

Limits and warnings
The motion is harmonic, so the peaks are symmetric. These values have no error bar of their own.
For Pb in S37 44% of the rms force isn't harmonic at 600 K, so that element's motion is rough from there.
No separate long-range electric term is added to the phonons, so the splitting of longitudinal from transverse optical modes is missing at Γ and rough near it.
Neutrons are strongly absorbed by natural Cd, and that absorption is left out.

Wall time and hardware
The phonons, the pair distributions and the neutron spectra together, in the learned potential, for S37 (60 atoms in the cell): 127 s on one H100 and 20 CPU cores, both shared with up to five other calculations.
